# A search for the first reaction for S107: NaFeCuO2

Its self-consistent runs, the preliminary ones and those for corrections included. Energies and band edges depend on the program, functional, cutoff and k-points
| Program | Functional | Cutoff (eV) | Cell | Å³/atom | k-points | Energy (eV) | Pressure (GPa) | Largest force (eV/Å) |
| --- | --- | --- | --- | --- | --- | --- | --- | --- |
| VASP | r2scan+rvv10 (spin) | 500 | Na1Fe1O2 | 10.486 | 16 | −37.17784 |  | 0.0190 |
| VASP | r2scan+rvv10 (spin) | 600 | Na1Fe1O2 | 10.424 | 16 | −37.24034 | −0.011 | 0.0022 |
| VASP | r2scan+rvv10 (spin) | 600 | Na1Fe1O2 | 10.424 | 60 | −37.24184 | −0.015 | 0.0040 |
| VASP | r2scan+rvv10 | 500 | Na1Fe1O2 | 10.424 | 35 | −35.63046 |  | 1.7943 |
| VASP | r2scan+rvv10 (spin) | 500 | Na1Fe1O2 | 10.424 | 35 | −37.17967 |  | 0.0260 |
| VASP | r2scan+rvv10 (spin) | 500 | Na2Fe2O4 | 10.424 | 46 | −74.36905 |  | 0.2150 |
| VASP | r2scan+rvv10 (spin) | 500 | Na2Fe2O4 | 10.424 | 20 | −74.36386 |  | 0.0315 |
| VASP | r2scan+rvv10 (spin) | 500 | Na2Fe2O4 | 10.424 | 42 | −74.37001 |  | 0.2142 |
| VASP | r2scan+rvv10 (spin) | 500 | Na4Fe4O8 | 10.424 | 21 | −148.73579 |  | 0.2162 |
| VASP | r2scan+rvv10 (spin) | 600 | Na2Fe2O4 | 10.385 | 13 | −74.50937 | −0.012 | 0.0064 |
| VASP | r2scan+rvv10 | 600 | Na1Fe1O2 | 9.261 | 16 | −36.16783 | −0.026 | 0.0027 |
| VASP | r2scan+rvv10 | 600 | Na1Fe1O2 | 9.269 | 35 | −36.17671 | −0.113 | 0.0229 |
| VASP | r2scan+rvv10 | 600 | C1O2 | 650.000 | 1 | −25.19194 | −0.000 | 0.0065 |
| VASP | r2scan+rvv10 | 600 | C1O2 | 650.000 | 1 | −25.19194 | −0.000 | 0.0066 |
| VASP | r2scan+rvv10 (spin) | 500 | C4O8 | 17.268 | 4 | −101.83379 |  | 0.3835 |
| VASP | r2scan+rvv10 | 600 | C4O8 | 13.412 | 4 | −102.13508 | −0.073 | 0.0234 |
| VASP | r2scan+rvv10 | 600 | C4O8 | 13.446 | 4 | −102.13466 | −0.009 | 0.0006 |
| VASP | r2scan+rvv10 | 600 | C4O8 | 13.446 | 15 | −102.13500 | −0.185 | 0.0004 |
| VASP | r2scan+rvv10 (spin) | 500 | C4O8 | 14.733 | 6 | −102.00402 |  | 0.3249 |
| VASP | r2scan+rvv10 | 600 | C4O8 | 13.441 | 4 | −102.13432 | −0.039 | 0.0099 |
| VASP | r2scan+rvv10 | 600 | C4O8 | 13.441 | 15 | −102.13514 | −0.208 | 0.0097 |
| VASP | r2scan+rvv10 (spin) | 500 | C2O4 | 14.759 | 18 | −50.96311 |  | 0.3321 |
| VASP | r2scan+rvv10 | 600 | C2O4 | 13.429 | 15 | −51.01568 | −0.078 | 0.0307 |
| VASP | r2scan+rvv10 | 600 | C2O4 | 13.429 | 60 | −51.01582 | −0.233 | 0.0301 |
| VASP | r2scan+rvv10 (spin) | 500 | Fe4O6 | 10.229 | 13 | −111.10627 |  | 0.0813 |
| VASP | r2scan+rvv10 (spin) | 600 | Fe4O6 | 10.246 | 13 | −111.38241 | 0.034 | 0.0098 |
| VASP | r2scan+rvv10 (spin) | 600 | Fe4O6 | 10.246 | 32 | −111.38109 | 0.055 | 0.0086 |
| VASP | r2scan+rvv10 | 500 | Fe4O6 | 10.246 | 16 | −105.29648 |  | 0.7255 |
| VASP | r2scan+rvv10 (spin) | 500 | Fe4O6 | 10.246 | 16 | −111.11300 |  | 0.0346 |
| VASP | r2scan+rvv10 (spin) | 500 | Fe4O6 | 10.246 | 16 | −112.62834 |  | 0.1561 |
| VASP | r2scan+rvv10 (spin) | 500 | Fe4O6 | 10.246 | 16 | −112.04522 |  | 0.2170 |
| VASP | r2scan+rvv10 (spin) | 500 | Fe4O6 | 10.246 | 16 | −111.85768 |  | 0.4342 |
| VASP | r2scan+rvv10 (spin) | 500 | Fe8O12 | 10.246 | 20 | −223.94568 |  | 0.2150 |
| VASP | r2scan+rvv10 (spin) | 500 | Fe8O12 | 10.246 | 20 | −224.32247 |  | 0.3780 |
| VASP | r2scan+rvv10 (spin) | 600 | Fe4O6 | 9.866 | 6 | −113.00784 | 0.116 | 0.0030 |
| VASP | r2scan+rvv10 (spin) | 500 | Na4C2O6 | 11.237 | 13 | −90.43415 |  | 0.2611 |
| VASP | r2scan+rvv10 | 600 | Na4C2O6 | 10.916 | 9 | −90.47378 | −0.020 | 0.0208 |
| VASP | r2scan+rvv10 | 600 | Na4C2O6 | 10.916 | 55 | −90.47395 | −0.063 | 0.0201 |
